# Excerpts of the DFT runs: K2TlAgHg2Sb6O18

Calculated with VASP (r²SCAN+rVV10).

The nominal charges in K2TlAgHg2Sb6O18 are K +1, Tl +1, Ag +1, Hg +1, Sb +5 and O -2.

VASP, the last line of OSZICAR for every state that had DFT:
polymorph F1, state F1-1, 60 atoms: 1 F= -.96911569E+03 E0= -.96911569E+03  d E =-.261464E-19
    E0 / atoms = -969.11569 / 60 = -16.15193 eV
polymorph F1-3, state F1-3, 60 atoms: 1 F= -.96905269E+03 E0= -.96905269E+03  d E =-.413097E-12
    E0 / atoms = -969.05269 / 60 = -16.15088 eV
polymorph F1, state F1-26, 60 atoms: 1 F= -.96905169E+03 E0= -.96905169E+03  d E =-.835285E-30
    E0 / atoms = -969.05169 / 60 = -16.15086 eV
polymorph S33, state S33, 60 atoms: 1 F= -.96899422E+03 E0= -.96899422E+03  d E =-.918461E-78
    E0 / atoms = -968.99422 / 60 = -16.14990 eV
polymorph F1-15, state F1-15, 60 atoms: 1 F= -.96898690E+03 E0= -.96898690E+03  d E =-.266229-100
    E0 / atoms = -968.98690 / 60 = -16.14978 eV
polymorph F1, state F1-338, 60 atoms: 1 F= -.96884479E+03 E0= -.96884479E+03  d E =-.130965E-50
    E0 / atoms = -968.84479 / 60 = -16.14741 eV
polymorph S349, state S349, 60 atoms: 1 F= -.96882823E+03 E0= -.96882823E+03  d E =-.140209E-50
    E0 / atoms = -968.82823 / 60 = -16.14714 eV
polymorph S175, state S175, 60 atoms: 1 F= -.96881722E+03 E0= -.96881722E+03  d E =-.473691E-11
    E0 / atoms = -968.81722 / 60 = -16.14695 eV
polymorph S167, state S167, 60 atoms: 1 F= -.96881609E+03 E0= -.96881609E+03  d E =-.183584E-31
    E0 / atoms = -968.81609 / 60 = -16.14693 eV
polymorph S294, state S294, 60 atoms: 1 F= -.96879790E+03 E0= -.96879790E+03  d E =-.220170E-29
    E0 / atoms = -968.79790 / 60 = -16.14663 eV
polymorph S340, state S340, 60 atoms: 1 F= -.96874476E+03 E0= -.96874476E+03  d E =-.104985E-91
    E0 / atoms = -968.74476 / 60 = -16.14575 eV
polymorph F1, state F1-SQS, 60 atoms: 1 F= -.96859856E+03 E0= -.96859856E+03  d E =-.560881-111
    E0 / atoms = -968.59856 / 60 = -16.14331 eV
polymorph F1, state F1-817, 60 atoms: 1 F= -.96859710E+03 E0= -.96859710E+03  d E =-.306768E-92
    E0 / atoms = -968.59710 / 60 = -16.14328 eV
polymorph S932, state S932, 30 atoms: 1 F= -.48359529E+03 E0= -.48359529E+03  d E =-.148725-107
    E0 / atoms = -483.59529 / 30 = -16.11984 eV
The same for the competing phases that are in no reaction up to 1200 K:
Sb4O6 (a lone molecule), 10 atoms: 1 F= -.14789899E+03 E0= -.14789899E+03  d E =-.491190E-25
    E0 / atoms = -147.89899 / 10 = -14.78990 eV

VASP's OSZICAR for state F1-1:
       N       E                     dE             d eps       ncg     rms          rms(c)
DAV:   1    -0.971822527414E+03   -0.97182E+03   -0.50933E+01 18208   0.890E+01    0.118E+01
DAV:   2    -0.969349555913E+03    0.24730E+01   -0.10741E+01 18200   0.415E+01    0.560E+00
DAV:   3    -0.969166555378E+03    0.18300E+00   -0.20238E+00 19600   0.138E+01    0.438E+00
DAV:   4    -0.969114183854E+03    0.52372E-01   -0.40293E-01 19552   0.890E+00    0.138E+00
DAV:   5    -0.969110679010E+03    0.35048E-02   -0.34712E-01 19592   0.505E+00    0.100E+00
DAV:   6    -0.969117220632E+03   -0.65416E-02   -0.88692E-02 19200   0.262E+00    0.885E-01
DAV:   7    -0.969117055769E+03    0.16486E-03   -0.15086E-02 19736   0.117E+00    0.626E-01
DAV:   8    -0.969115856548E+03    0.11992E-02   -0.93887E-03 19392   0.141E+00    0.273E-01
DAV:   9    -0.969115682426E+03    0.17412E-03   -0.48150E-03 19528   0.915E-01    0.273E-01
DAV:  10    -0.969115727706E+03   -0.45280E-04   -0.24613E-03 19336   0.381E-01    0.153E-01
DAV:  11    -0.969115751798E+03   -0.24092E-04   -0.36050E-04 15864   0.143E-01    0.142E-01
DAV:  12    -0.969115715250E+03    0.36549E-04   -0.12256E-04 11824   0.212E-01    0.125E-01
DAV:  13    -0.969115761925E+03   -0.46675E-04   -0.42192E-04 16016   0.334E-01    0.146E-01
DAV:  14    -0.969115732473E+03    0.29452E-04   -0.13700E-04 12184   0.120E-01    0.114E-01
DAV:  15    -0.969115698674E+03    0.33799E-04   -0.53564E-05  8744   0.127E-01    0.698E-02
DAV:  16    -0.969115685933E+03    0.12741E-04   -0.58704E-05  9256   0.936E-02
   1 F= -.96911569E+03 E0= -.96911569E+03  d E =-.261464E-19

VASP's OUTCAR for state F1-1, positions and forces, with the atoms in the order O O O O O O O O O O O O O O O O O O O O O O O O O O O O O O O O O O O O K K K K Ag Ag Sb Sb Sb Sb Sb Sb Sb Sb Sb Sb Sb Sb Hg Hg Hg Hg Tl Tl:
 POSITION                                       TOTAL-FORCE (eV/Angst)
 -----------------------------------------------------------------------------------
      3.53369      2.02870     11.03597         0.000983      0.000603     -0.002192
      3.57265     -2.10171     11.04103        -0.002046     -0.007956     -0.000923
      5.76675      5.14533      1.43214        -0.001238      0.002097      0.000035
     -2.40193     -0.00230      9.64043        -0.012776      0.005433      0.003803
      2.04963     -0.08963      9.62592         0.016654      0.012180      0.004186
      1.29946      5.17979      1.40288         0.003250      0.002862     -0.000893
     -0.15135      0.60543     11.04487         0.000467      0.008128      0.005751
     -0.18416      4.60538     11.04359        -0.000578     -0.000288      0.001747
      1.31481      2.59402      9.61026        -0.004127      0.000963     -0.000081
      2.07867      7.77022      1.49914         0.000143      0.004997     -0.003374
      5.00416      7.79317      1.43656        -0.002591     -0.001046      0.001766
     -1.59367      2.57097      9.54432        -0.002590     -0.000859      0.001400
      3.60393      2.07312      3.68937         0.002096      0.003432      0.006062
      3.58020      8.35488      3.67671         0.003717     -0.006823     -0.005710
      2.16957     -0.00091      5.12347        -0.003758      0.004516      0.000365
      5.00471      0.00559      2.23150        -0.011238      0.002246      0.008334
      2.19635      0.05722      2.20768         0.002402     -0.006546      0.010567
      5.06201     -0.03270      5.10412         0.007121      0.004536      0.002326
     -0.08169      0.51014      3.52100         0.003446      0.004771      0.010007
     -0.02531      4.60086      3.66787        -0.000837      0.002273      0.005243
      1.35135      2.58525      2.22495        -0.005929      0.006763      0.013335
     -1.48261      2.52278      5.13865        -0.003228      0.002391     -0.004403
      1.33728      2.56610      5.12761        -0.000398     -0.000535     -0.002141
      5.83184      2.57776      2.24481        -0.001811     -0.000504     -0.000073
     -0.07456     -3.12787      7.34049        -0.003063     -0.002470     -0.007541
     -0.08381      3.15639      7.35743         0.001850     -0.011254     -0.007012
     -1.52612      5.20726      8.79488         0.003470     -0.001691     -0.002869
      1.36991      5.15107      5.92793        -0.008777      0.002784      0.003631
     -1.53571      5.19270      5.90516        -0.000967      0.001089      0.002306
      1.30130      5.20247      8.81507        -0.003590      0.000187     -0.004163
      3.58723      5.71976      7.51711        -0.000092     -0.001633     -0.008963
      3.66675     -0.57503      7.36785         0.000436      0.006707      0.001542
      5.03622     -2.62311      5.90598         0.004588     -0.002770      0.000448
      2.15038     -2.60061      8.77455         0.012754     -0.000351     -0.007412
     -2.33383     -2.61078      8.80657        -0.010971      0.001054     -0.013915
      2.21685     -2.67094      5.89353        -0.006710     -0.000097      0.001576
     -0.00382     -1.48685      5.24233         0.001774     -0.004135     -0.010342
      5.81328      6.68309      3.61211         0.003321      0.001485      0.005324
      3.68282      3.67827      5.85916        -0.001126      0.000515      0.003356
      2.10490      1.47640      7.43594         0.009161      0.006633     -0.001841
      3.69992      3.72470      1.77150        -0.004203      0.013410      0.011378
      5.32634      1.39911      0.06854         0.013419     -0.013927     -0.007533
      3.60022     -1.33232      9.20765        -0.003064      0.001500     -0.015079
     -0.11712      3.87847      1.81745         0.004237     -0.003330      0.009750
      1.67073      6.53512     -0.00148         0.002915      0.004272     -0.001823
      5.40215      6.50567      0.00456        -0.006063      0.002595     -0.004296
      3.55692      9.04881      1.83460        -0.002873     -0.004195      0.014972
      3.60611     -1.31461      5.52486        -0.003290      0.002470      0.002445
      5.42769      1.28327      3.69043         0.000757     -0.003993      0.005101
      1.77167      1.31075      3.69627        -0.005862     -0.001777      0.006203
     -0.09749      3.87880      5.51789         0.001298      0.002830      0.007766
     -0.12430      3.86216      9.19885        -0.005097     -0.006348     -0.012227
      1.71234      6.47414      7.34731         0.000415      0.003196     -0.010513
     -1.92091      6.50706      7.35057         0.000483      0.005234     -0.005227
      0.19356     -1.61881      9.97346        -0.015725     -0.004943     -0.000639
      2.43304      1.68335      0.12304         0.010617     -0.000391      0.000811
     -0.06257     -0.39734      1.28679        -0.003928     -0.001278     -0.017535
      3.63602      4.89722      9.74927         0.000864     -0.022913      0.003641
      2.51932      5.87216      3.54609         0.014683     -0.007138      0.005611
     -1.14919      0.64204      7.55393         0.011225     -0.004958     -0.002066
 -----------------------------------------------------------------------------------
    total drift:                                0.017675     -0.005043     -0.008121
